# The removal of an element for F2-1: NaZn6Cu6Ag5I24

Its self-consistent runs, the preliminary ones and those for corrections included. Energies and band edges depend on the cutoff and k-points, and different programs and functionals share no zero
| Program | Functional | Cutoff (eV) | Cell | Å³/atom | k-points | Energy (eV) | Pressure (GPa) | Largest force (eV/Å) |
| --- | --- | --- | --- | --- | --- | --- | --- | --- |
| VASP | r2scan+rvv10 (spin) | 500 | Ag5Cu6Zn6I24 | 33.764 | 6 | −808.80128 |  | 0.0641 |
| VASP | r2scan+rvv10 | 600 | Ag5Cu6Zn6I24 | 32.647 | 14 | −808.99822 | 0.018 | 0.0063 |
| VASP | r2scan+rvv10 (spin) | 500 | Ag5Cu6Zn6I24 | 33.207 | 6 | −808.63152 |  | 0.3965 |
| VASP | r2scan+rvv10 | 600 | Ag5Cu6Zn6I24 | 32.697 | 6 | −809.01528 | −0.018 | 0.0282 |
| VASP | r2scan+rvv10 (spin) | 500 | Ag5Cu6Zn6I24 | 32.647 | 10 | −808.89478 |  | 0.0215 |
| VASP | r2scan+rvv10 | 500 | Ag5Cu6Zn6I24 | 32.647 | 10 | −808.89493 |  | 0.0215 |
| VASP | r2scan+rvv10 (spin) | 500 | Ag5Cu6Zn6I24 | 32.647 | 10 | −808.89479 |  | 0.0218 |
| VASP | r2scan+rvv10 (spin) | 500 | Ag5Cu6Zn6I24 | 32.647 | 10 | −808.89478 |  | 0.0217 |
| VASP | r2scan+rvv10 (spin) | 500 | Ag5Cu6Zn6I24 | 32.647 | 10 | −808.89480 |  | 0.0216 |
| VASP | r2scan+rvv10 (spin) | 500 | Ag5Cu6Zn6I24 | 32.647 | 10 | −808.89478 |  | 0.0218 |
| VASP | r2scan+rvv10 | 600 | Ag5Cu6Zn6I24 | 32.647 | 26 | −808.99318 | 0.011 | 0.0066 |
| VASP | r2scan+rvv10 (spin) | 500 | Ag4I4 | 34.133 | 8 | −174.39023 |  | 0.0677 |
| VASP | r2scan+rvv10 | 600 | Ag4I4 | 32.146 | 4 | −174.52116 | 0.008 | 0.0123 |
| VASP | r2scan+rvv10 | 600 | Ag4I4 | 32.146 | 16 | −174.55678 | −0.103 | 0.0193 |
| VASP | r2scan+rvv10 (spin) | 500 | Cu4I5 | 29.378 | 6 | −165.82488 |  | 0.0361 |
| VASP | r2scan+rvv10 | 600 | Cu4I5 | 28.628 | 9 | −165.85680 | 0.071 | 0.0011 |
| VASP | r2scan+rvv10 (spin) | 500 | Cu4I5 | 28.628 | 11 | −165.85617 |  | 0.0046 |
| VASP | r2scan+rvv10 | 500 | Cu4I5 | 28.628 | 11 | −165.85617 |  | 0.0046 |
| VASP | r2scan+rvv10 (spin) | 500 | Cu4I5 | 28.628 | 18 | −165.85475 |  | 0.0070 |
| VASP | r2scan+rvv10 | 600 | Cu4I5 | 28.628 | 31 | −165.84514 | −0.146 | 0.0064 |
| VASP | r2scan+rvv10 (spin) | 500 | Zn16I32 | 40.875 | 3 | −946.56998 |  | 0.0246 |
| VASP | r2scan+rvv10 | 600 | Zn16I32 | 36.972 | 3 | −947.02757 | 0.019 | 0.0020 |
| VASP | r2scan+rvv10 | 600 | Zn16I32 | 36.972 | 5 | −947.13547 | −0.045 | 0.0117 |
| VASP | r2scan+rvv10 | 600 | Ag5Cu6Zn6I24 | 32.647 | 26 | −808.99318 | 0.011 | 0.0076 |
